# A swap for F2-1: K2Na5Li19Cu4Ag2Cl32

Its self-consistent runs, the preliminary ones and those for corrections included. Energies and band edges depend on the cutoff and k-points, and different programs and functionals share no zero. A gap that is reported also takes in k-points off these meshes
| Program | Functional | Cutoff (eV) | Cell | Å³/atom | k-points | Energy (eV) | Band edges on its mesh (eV) | Pressure (GPa) | Largest force (eV/Å) |
| --- | --- | --- | --- | --- | --- | --- | --- | --- | --- |
| Our DFT code | r2scan+rvv10 | 500 | K2Na5Li19Ag2Cu4Cl32 | 18.654 | 7 | −90911.24999 | 4.9479 7.3602 | 0.040 | 0.0340 |
| Our DFT code | r2scan+rvv10 | 500 | K2Na5Li19Ag2Cu4Cl32 | 18.683 | 7 | −90911.25338 | 4.9310 7.3324 | −0.005 | 0.0079 |
| Our DFT code | r2scan+rvv10 | 500 | K2Na5Li19Ag2Cu4Cl32 | 18.683 | 23 | −90911.25343 | 4.9315 7.3325 | −0.005 | 0.0079 |
| Our DFT code | r2scan+rvv10 | 500 | K4Na10Ag4Li38Cu8Cl64 | 18.683 | 3 | −181822.53019 | 4.9095 7.1511 | −0.045 | 0.0165 |
| Our DFT code | r2scan+rvv10 (spin) | 500 | K4Na10Ag4Li38Cu8Cl64 | 18.683 | 3 | −181822.53019 | 4.9095 7.1511 | −0.045 | 0.0165 |
| Our DFT code | r2scan+rvv10 | 500 | K4Na10Li38Ag4Cu8Cl64 | 18.683 | 3 | −181822.52263 | 4.9244 7.3275 | 0.003 | 0.0182 |
| Our DFT code | r2scan+rvv10 (spin) | 500 | K4Na10Li38Ag4Cu8Cl64 | 18.683 | 3 | −181822.52263 | 4.9244 7.3275 | 0.003 | 0.0182 |
| Our DFT code | r2scan+rvv10 | 500 | K4Li38Na10Ag4Cu8Cl64 | 18.683 | 3 | −181822.51587 | 4.9281 7.3222 | −0.003 | 0.0089 |
| Our DFT code | r2scan+rvv10 (spin) | 500 | K4Li38Na10Ag4Cu8Cl64 | 18.683 | 3 | −181822.51587 | 4.9281 7.3221 | −0.003 | 0.0089 |
| Our DFT code | r2scan+rvv10 (spin) | 500 | K4Li38Na10Ag4Cu8Cl64 | 18.683 | 3 | −181822.51587 | 4.9282 7.3222 | −0.003 | 0.0089 |
| Our DFT code | r2scan+rvv10 | 500 | K2Na5Li19Ag2Cu4Cl32 | 18.683 | 10 | −90911.25345 | 4.9316 7.3325 | −0.005 | 0.0079 |
| Our DFT code | r2scan+rvv10 | 500 | K2Na5Li19Ag2Cu4Cl32 | 18.683 | 7 | −90911.25338 | 4.9310 7.3325 |  |  |
| Our DFT code | r2scan+rvv10 | 500 | K2Na5Li19Ag2Cu4Cl32 | 18.683 | 6 | −90911.25279 | 4.9309 7.3324 | −0.005 | 0.0078 |
| Our DFT code | r2scan+rvv10 | 500 | K4Na10Ag4Li38Cu8Cl64 | 18.683 | 6 | −181822.53160 | 4.9097 7.1512 | −0.045 | 0.0164 |
| Our DFT code | r2scan+rvv10 | 500 | K4Na10Li38Ag4Cu8Cl64 | 18.683 | 6 | −181822.52396 | 4.9249 7.3275 | 0.002 | 0.0181 |
| Our DFT code | r2scan+rvv10 | 500 | K4Li38Na10Ag4Cu8Cl64 | 18.683 | 6 | −181822.51721 | 4.9292 7.3222 | −0.003 | 0.0089 |
| Our DFT code | r2scan+rvv10 | 500 | K4Na10Li38Ag4Cu8Cl64 | 18.683 | 3 | −181822.50513 | 4.9320 7.3221 | −0.004 | 0.0230 |
| Our DFT code | r2scan+rvv10 | 500 | K4Na10Li38Ag4Cu8Cl64 | 18.683 | 6 | −181822.50646 | 4.9326 7.3221 | −0.004 | 0.0230 |
